# Powder patterns and thermal motion: Fr3Pd5, polymorph S10

DFT here is VASP in r²SCAN+rVV10. “The potential” is a learned interatomic potential.

Fr3Pd5 is treated as an alloy, with no charges.

Conventional cell of polymorph S10 in DFT, without thermal expansion
| Space group | a (Å) | b | c | α (°) | β | γ |
| --- | --- | --- | --- | --- | --- | --- |
| P1 | 5.240 | 9.434 | 11.525 | 94.4 | 97.6 | 90.2 |

Its highest X-ray peaks from 2θ = 3.1° to 70°, simulated for a wavelength of 1.5406 Å and lines 0.12° wide, each given by the reflection that adds the most at its top, and how far PET-MAD's own cell would shift that
| h k l | d (Å) | 2θ (°) | Peak's height (highest = 100) | Shift in 2θ (°) |
| --- | --- | --- | --- | --- |
| 0 1 0 | 9.406 | 9.39 | 100 | −0.22 |
| 1 −1 1 | 4.133 | 21.48 | 32 | −0.11 |
| 1 1 −2 | 3.837 | 23.17 | 28 | −0.31 |
| 0 0 3 | 3.797 | 23.41 | 26 | 0.06 |
| 0 3 0 | 3.135 | 28.44 | 48 | −0.67 |
| 2 0 2 | 2.253 | 39.98 | 30 | 0.36 |

Mean square displacements in S10 at 300 K, in PET-MAD (Å²)
| Pd | Fr |
| --- | --- |
| 0.0202 | 0.0557 |

Limits and warnings
Texture, absorption, anomalous scattering and diffuse scattering are left out.
No thermal expansion could be calculated for S10, so its cell is the static one, and a warm sample's lines would shift.
With the force constants interpolated between the supercell's own wave vectors, S10 has imaginary modes down to 0.26i THz, which are left out of any sum that meets them. At q = (−1/2, −1/2, 1/2) in the conventional cell's reciprocal axes, interpolation gives 0.26i THz, and a supercell that holds that wave vector gives 0.26i THz. So the potential has a weak instability there, and values that hang on the lowest modes are unsure.
In S10 40% of the rms force at 600 K isn't harmonic, so its values at that temperature and above are rough.
For Fr in S10 43% of the rms force isn't harmonic at 300 K, so that element's motion is rough from there.
No neutron scattering length is tabulated for Fr in pymatgen, so there is no neutron pattern.

Potential
The potential here is PET-MAD (pet-mad-s v1.6.0), an open one that learned r²SCAN and covers these elements. It has no spin–orbit coupling, and no bar covers that. Fr is given a mass of 223.02, and the heat and damage of radioactive decay are left out.
